# A search for the first reaction for S1: Na5SbO

Its self-consistent runs, the preliminary ones and those for corrections included. Energies and band edges depend on the cutoff and k-points, and different programs and functionals share no zero
| Program | Functional | Cutoff (eV) | Cell | Å³/atom | k-points | Energy (eV) | Pressure (GPa) | Largest force (eV/Å) |
| --- | --- | --- | --- | --- | --- | --- | --- | --- |
| VASP | r2scan+rvv10 (spin) | 500 | Na2O1 | 13.767 | 10 | −16.54426 |  | 0.0000 |
| VASP | r2scan+rvv10 | 600 | Na2O1 | 13.576 | 8 | −16.54384 | −0.017 | 0.0000 |
| VASP | r2scan+rvv10 | 600 | Na2O1 | 13.576 | 29 | −16.54560 | 0.182 | 0.0000 |
| VASP | r2scan+rvv10 (spin) | 500 | Na6Sb2 | 29.037 | 8 | −74.83797 |  | 0.0082 |
| VASP | r2scan+rvv10 | 600 | Na6Sb2 | 28.621 | 8 | −74.84771 | −0.001 | 0.0019 |
| VASP | r2scan+rvv10 | 600 | Na6Sb2 | 28.621 | 21 | −74.87872 | 0.055 | 0.0013 |
| VASP | r2scan+rvv10 (spin) | 500 | Na2Cu4 | 15.181 | 8 | −47.87616 |  | 0.0000 |
| VASP | r2scan+rvv10 | 600 | Na2Cu4 | 14.879 | 10 | −48.01266 | 0.034 | 0.0000 |
| VASP | r2scan+rvv10 (spin) | 500 | Na2Cu4 | 14.879 | 20 | −47.94833 |  | 0.0000 |
| VASP | r2scan+rvv10 | 500 | Na2Cu4 | 14.879 | 20 | −47.94833 |  | 0.0000 |
| VASP | r2scan+rvv10 | 600 | Na2Cu4 | 14.879 | 29 | −47.91610 | 0.282 | 0.0000 |
| VASP | r2scan+rvv10 (spin) | 500 | Cu8O1 | 11.470 | 16 | −90.61532 |  | 0.0996 |
| VASP | r2scan+rvv10 | 600 | Cu8O1 | 11.272 | 21 | −90.56288 | 0.230 | 0.0059 |
| VASP | r2scan+rvv10 (spin) | 500 | Cu8O1 | 11.272 | 50 | −90.61719 |  | 0.0479 |
| VASP | r2scan+rvv10 | 500 | Cu8O1 | 11.272 | 50 | −90.61719 |  | 0.0470 |
| VASP | r2scan+rvv10 | 600 | Cu8O1 | 11.272 | 93 | −90.58692 | 0.183 | 0.0358 |
